# Phonons of Au2O3 in DFT: TaVAu2O6

Calculated with VASP (r²SCAN+rVV10) and phonopy.

## The displacements

| Run | Atom | Displacement (Å) | Energy above the undisplaced cell (meV) | Restoring force over displacement (eV/Å²) | Electronic steps |
| --- | --- | --- | --- | --- | --- |
| 1 | O 1 | −0.0093 −0.0113 0.0136 | 2.32 | 11.684 | 10 |
| 2 | O 1 | −0.0200 0.0000 −0.0000 | 3.79 | 18.902 | 10 |
| 3 | O 17 | −0.0200 0.0000 −0.0000 | 3.24 | 16.198 | 10 |
| 4 | O 17 | −0.0093 −0.0113 0.0136 | 3.78 | 18.959 | 10 |
| 5 | O 17 | −0.0093 0.0113 0.0136 | 3.01 | 15.367 | 10 |
| 6 | Au 49 | −0.0200 0.0000 −0.0000 | 6.36 | 31.753 | 10 |
| 7 | Au 49 | −0.0093 −0.0113 0.0136 | 6.11 | 30.419 | 10 |
| 8 | Au 49 | −0.0093 0.0113 0.0136 | 2.58 | 12.582 | 10 |
| 9 | O 1 | 0.0093 0.0113 −0.0136 | 2.42 | 11.922 | 9 |
| 10 | O 17 | 0.0200 0.0000 0.0000 | 3.30 | 16.419 | 10 |
| 11 | O 17 | 0.0093 0.0113 −0.0136 | 3.92 | 19.484 | 10 |
| 12 | O 17 | 0.0093 −0.0113 −0.0136 | 2.99 | 14.592 | 10 |
| 13 | Au 49 | 0.0200 0.0000 0.0000 | 6.48 | 32.298 | 9 |
| 14 | Au 49 | 0.0093 0.0113 −0.0136 | 6.04 | 30.235 | 10 |
| 15 | Au 49 | 0.0093 −0.0113 −0.0136 | 2.48 | 12.602 | 10 |
| 16 | O 1 | 0.0200 0.0000 0.0000 | 3.79 | 18.907 | 10 |

## The run that the report quotes

```
DAV:   3    -0.187132373848E+04   -0.95105E-02   -0.15166E-01 16080   0.196E+00    0.308E+00
DAV:   4    -0.187132180837E+04    0.19301E-02   -0.15600E-02 15560   0.841E-01    0.313E-01
DAV:   5    -0.187132097947E+04    0.82891E-03   -0.48995E-03 15040   0.312E-01    0.175E-01
DAV:   6    -0.187132100856E+04   -0.29096E-04   -0.14193E-03 16240   0.129E-01    0.806E-02
DAV:   7    -0.187132103288E+04   -0.24316E-04   -0.14673E-04 13496   0.482E-02    0.391E-02
DAV:   8    -0.187132105552E+04   -0.22642E-04   -0.28158E-05 11296   0.334E-02    0.176E-02
DAV:   9    -0.187132105731E+04   -0.17921E-05   -0.26792E-06  5888   0.117E-02
   1 F= -.18713211E+04 E0= -.18713211E+04  d E =-.344201E-33
```

```
  FREE ENERGIE OF THE ION-ELECTRON SYSTEM (eV)
  ---------------------------------------------------
  free  energy   TOTEN  =     -1871.32105731 eV

  energy  without entropy=    -1871.32105731  energy(sigma->0) =    -1871.32105731
 POSITION                                       TOTAL-FORCE (eV/Angst)
 -----------------------------------------------------------------------------------
    -10.53165     -0.00000      4.10736        -0.000215     -0.000243      0.002559
    -10.53165      0.00000      7.95384        -0.002478     -0.000424      0.001764
    -10.53165      0.00000     11.80031        -0.003955      0.000110      0.002663
    -10.53165     -0.00000      0.26089        -0.000434     -0.000522      0.003628
     -5.26583      0.00000      2.18413         0.000834     -0.000001      0.002198
     -5.26583      0.00000      6.03060        -0.000092      0.000657      0.004144
    -15.79748     -0.00000      9.87707         0.190800     -0.056545      0.137677
    -15.79748      0.00000     13.72354         0.000489     -0.000289      0.003902
     -7.89874      3.21236      8.91545        -0.001859     -0.000937      0.000617
    -13.16456     -3.21236      5.06898         0.000914      0.000177      0.003618
    -13.16456     -3.21236      8.91545        -0.001190      0.000909      0.004043
     -7.89874      3.21236      5.06898         0.001242      0.001586      0.002989
    -13.16456      3.21236      6.99222         0.000069     -0.000079      0.003759
    -13.16456      3.21236     10.83869        -0.003302     -0.000940      0.005738
     -7.89874     -3.21236      6.99222        -0.000295     -0.001188      0.001997
     -7.89874     -3.21236     10.83869         0.002008     -0.001167      0.003047
     -7.70470      5.36748      7.22021         0.004919     -0.004109      0.002055
     -2.43888     -1.05724      3.37374        -0.001768     -0.000671      0.002532
    -12.97053     -1.05724      7.22021        -0.008046      0.003005      0.001328
    -12.97053     -1.05724     11.06669        -0.002287     -0.000029      0.001419
    -18.23635     -1.05724     12.98992        -0.000703      0.000723      0.002561
     -7.70470     -1.05724      1.45050        -0.001011      0.000122      0.002264
     -7.70470     -1.05724      5.29698        -0.000494     -0.000827      0.001878
     -7.70470     -1.05724      9.14345         0.125661      0.087343     -0.023064
     -8.09277      1.05724      7.22021         0.096248     -0.019344      0.060285
     -8.09277      1.05724     11.06668         0.002831     -0.002879     -0.004152
    -13.35860     -5.36748      7.22021         0.001066     -0.000420      0.002044
     -8.09277      1.05724      3.37374         0.000821     -0.000346      0.002272
    -13.35860      1.05724      5.29697        -0.000359      0.000642      0.001737
    -13.35860      1.05724      9.14345        -0.000762      0.003151      0.003374
    -13.35860      1.05724     12.98992         0.001126     -0.000977      0.001578
     -2.82695      1.05724      1.45050         0.001297     -0.000776      0.002100
    -10.33761      4.26960      8.18183        -0.005392      0.002982      0.003781
     -5.07179     -2.15512      4.33536        -0.001219      0.000003      0.002167
    -15.60344     -2.15512      8.18183        -0.003273     -0.001933      0.002770
    -15.60344     -2.15512     12.02830        -0.000728      0.001637      0.001303
     -5.07179      4.26960      6.25859         0.000395     -0.000584      0.001890
    -15.60344      4.26960     10.10506        -0.002010     -0.002848      0.000169
    -10.33761     -2.15512      6.25859        -0.004225     -0.002415      0.001083
    -10.33761     -2.15512     10.10506        -0.000384     -0.001666      0.001615
    -15.99151      2.15512      8.18183         0.128515      0.061501     -0.006013
    -15.99151      2.15512     12.02830         0.000700     -0.000346      0.000486
    -10.72569     -4.26960      8.18183         0.000137      0.000551      0.001156
     -5.45986      2.15512      4.33536         0.001742      0.001464      0.002111
    -10.72569      2.15512      6.25860        -0.000024     -0.000495      0.002170
    -10.72569      2.15512     10.10507         0.000948      0.000587      0.002657
     -5.45986     -4.26960      6.25860         0.000998     -0.000901      0.002566
    -15.99151     -4.26960     10.10507         0.007608     -0.003261      0.003699
     -6.64557      0.58621      8.63939        -0.647933     -0.061063     -0.172124
    -17.19722      0.58621     12.48586        -0.007604      0.000051     -0.002993
     -6.66557      0.58621      0.94644        -0.002004     -0.001526     -0.003645
     -6.66557      0.58621      4.79292        -0.007021      0.000700     -0.001748
    -11.93140      0.58621      6.71615         0.002456      0.001084     -0.003961
    -11.93140      0.58621     10.56263         0.002574     -0.000760     -0.000447
    -11.93140      0.58621     14.40910        -0.000642      0.000677     -0.004592
    -11.93140      0.58621      2.86968        -0.000890      0.000658     -0.003782
     -3.86608     -0.58621      0.94644        -0.000377     -0.000049     -0.001175
     -3.86608     -0.58621      4.79292         0.003433     -0.000152     -0.005770
    -14.39773     -0.58621      8.63939         0.069156     -0.027485     -0.006261
    -14.39773     -0.58621     12.48586         0.004298     -0.000090     -0.000471
    -19.66355     -0.58621     14.40910         0.002869      0.001421     -0.005194
     -9.13190     -0.58621      2.86968         0.003452      0.003160     -0.002754
     -9.13190     -0.58621      6.71615         0.024824      0.018474      0.017063
     -9.13190     -0.58621     10.56263         0.025013      0.012789     -0.015912
     -6.49899      3.79857      7.67777        -0.025851      0.005411     -0.003409
    -11.76482     -2.62615      3.83130        -0.000286     -0.000580     -0.003314
    -11.76482     -2.62615      7.67777         0.004804     -0.002536     -0.002579
    -11.76482     -2.62615     11.52424         0.002378     -0.001926     -0.004624
    -11.76482      3.79857      5.75453         0.001818     -0.001558     -0.002796
    -11.76482      3.79857      9.60101         0.004780      0.000135     -0.006041
     -6.49899     -2.62615      5.75453         0.000311      0.000004     -0.004153
    -17.03064     -2.62615      9.60101        -0.025981     -0.005009     -0.001042
     -9.29848      2.62615      7.67777         0.024741     -0.020575      0.001330
     -9.29848      2.62615     11.52424        -0.000592     -0.001321     -0.005494
    -14.56431     -3.79857      7.67777        -0.002424     -0.001453     -0.003543
     -9.29848      2.62615      3.83130        -0.000916     -0.002003     -0.004754
     -4.03266      2.62615      5.75453        -0.000990      0.002361     -0.008121
    -14.56431      2.62615      9.60101         0.025418      0.015623     -0.000272
     -9.29848     -3.79857      5.75453        -0.001379      0.003195     -0.001795
     -9.29848     -3.79857      9.60101        -0.002297      0.002355     -0.003789
 -----------------------------------------------------------------------------------
    total drift:                               -0.000282      0.000535     -0.005201
```

## Frequencies at the wave vectors that the supercell holds, in THz

(0.250, −0.125, 0.375): 1.84 1.84 2.31 2.31 3.36 3.36 4.10 4.10 5.01 5.01 5.74 5.74 8.55 8.55 11.11 11.11 11.78 11.78 16.47 16.47 16.91 16.91 17.12 17.12 18.25 18.25 18.30 18.30 19.02 19.02

(0.000, −0.500, 0.500): 1.88 1.88 3.01 3.01 3.55 3.55 3.56 3.56 4.63 4.63 5.22 5.22 8.70 8.70 11.67 11.67 11.72 11.72 16.42 16.42 16.86 16.86 17.13 17.13 18.29 18.29 18.49 18.49 18.71 18.71

(0.500, 0.250, 0.250): 2.20 2.29 2.83 3.16 3.30 3.33 3.79 4.50 4.79 4.84 4.89 5.78 8.44 8.90 10.70 11.45 11.96 11.97 16.29 16.35 16.65 16.94 17.39 17.66 18.11 18.26 18.39 18.51 18.58 18.62

(0.250, 0.375, −0.125): 2.21 2.21 2.55 2.55 3.39 3.39 3.87 3.87 4.55 4.55 5.74 5.74 8.56 8.56 10.90 10.90 12.23 12.23 16.28 16.28 17.05 17.05 17.30 17.30 18.17 18.17 18.55 18.55 18.66 18.66

Further known sources of error: the form of the fit or interpolation; the phonons' missing dipole–dipole term.
